# Phonons of Y2Zn in DFT: Y12ZnSn4

Calculated with VASP (r²SCAN+rVV10) and phonopy.

## The displacements

| Run | Atom | Displacement (Å) | Energy above the undisplaced cell (meV) | Restoring force over displacement (eV/Å²) | Electronic steps |
| --- | --- | --- | --- | --- | --- |
| 1 | Y 1 | −0.0113 −0.0165 0.0000 | 0.97 | 5.407 | 14 |
| 2 | Y 1 | 0.0121 0.0000 −0.0159 | 1.11 | 5.074 | 12 |
| 3 | Y 5 | −0.0113 −0.0165 0.0000 | 1.02 | 5.135 | 14 |
| 4 | Y 5 | 0.0121 0.0000 −0.0159 | 1.27 | 6.273 | 13 |
| 5 | Zn 33 | −0.0113 −0.0165 0.0000 | 0.76 | 3.964 | 13 |
| 6 | Zn 33 | 0.0121 0.0000 −0.0159 | 1.05 | 4.160 | 14 |
| 7 | Y 1 | 0.0113 0.0165 0.0000 | 1.21 | 5.391 | 13 |
| 8 | Y 1 | −0.0121 0.0000 0.0159 | 0.92 | 5.089 | 14 |
| 9 | Y 5 | 0.0113 0.0165 0.0000 | 1.04 | 5.072 | 13 |
| 10 | Y 5 | −0.0121 0.0000 0.0159 | 1.25 | 6.229 | 13 |
| 11 | Zn 33 | 0.0113 0.0165 0.0000 | 0.79 | 3.798 | 13 |
| 12 | Zn 33 | −0.0121 0.0000 0.0159 | 0.63 | 4.288 | 13 |

## The run that the report quotes

```
DAV:   8    -0.791656471255E+03   -0.21232E-03   -0.36449E-03 16728   0.495E-01    0.505E-02
DAV:   9    -0.791656566100E+03   -0.94845E-04   -0.10938E-03 13136   0.334E-01    0.262E-02
DAV:  10    -0.791656607159E+03   -0.41059E-04   -0.46486E-04 13032   0.208E-01    0.108E-02
DAV:  11    -0.791656619240E+03   -0.12081E-04   -0.11064E-04 10752   0.771E-02    0.681E-03
DAV:  12    -0.791656620937E+03   -0.16967E-05   -0.20461E-05  9000   0.512E-02    0.590E-03
DAV:  13    -0.791656622585E+03   -0.16483E-05   -0.63910E-06  8600   0.349E-02    0.192E-03
DAV:  14    -0.791656622570E+03    0.14443E-07   -0.26239E-06  6880   0.193E-02
   1 F= -.79165662E+03 E0= -.79161419E+03  d E =-.848554E-01
```

```
  FREE ENERGIE OF THE ION-ELECTRON SYSTEM (eV)
  ---------------------------------------------------
  free  energy   TOTEN  =      -791.65662257 eV

  energy  without entropy=     -791.57176715  energy(sigma->0) =     -791.61419486
 POSITION                                       TOTAL-FORCE (eV/Angst)
 -----------------------------------------------------------------------------------
      1.82405     -1.24900      0.89218         0.001151     -0.000212      0.012951
      1.82405     -6.24501      0.89218        -0.001643      0.000332      0.012547
      8.65446     -1.24900      0.89218        -0.023191      0.001410      0.011811
      8.65446     -6.24501      0.89218        -0.002266      0.000714      0.013209
      5.23925     -1.24900      3.60895        -0.003034      0.001185     -0.009317
      5.23925     -6.24501      3.60895        -0.001715      0.000306     -0.013183
      5.23925     -1.24900     -5.39330        -0.001421      0.000398     -0.012702
      5.23925     -6.24501     -5.39330        -0.001481      0.000043     -0.012850
      1.59116     -3.74701      5.39330         0.001906     -0.000404      0.012857
      1.59116     -8.74302      5.39330         0.000843     -0.000511      0.011640
      1.59116     -3.74701     -3.60895         0.001984     -0.001397      0.013656
      1.59116     -8.74302     -3.60895         0.001345     -0.000372      0.013391
     -1.82405     -3.74701     -0.89218         0.002227     -0.000567     -0.013244
     -1.82405     -8.74302     -0.89218         0.003810     -0.015451     -0.003247
      5.00636     -3.74701     -0.89218        -0.003490     -0.018930     -0.025619
      5.00636     -8.74302     -0.89218         0.001648     -0.000075     -0.012713
      5.69537     -1.26551      0.70831         0.039756      0.097865     -0.001716
      5.70666     -6.24501      0.70831        -0.008877      0.002650     -0.001191
      5.70666     -1.24900     -8.29394        -0.007734     -0.000856     -0.002037
     -1.12375     -6.24501      0.70831        -0.009386      0.002901     -0.001700
      3.51975     -3.74701      1.70186        -0.025097     -0.020681      0.011695
      3.51975     -8.74302      1.70186        -0.002179      0.000555      0.002639
      3.51975     -3.74701     -7.30039        -0.003264     -0.000655      0.002055
     -3.31066     -8.74302      1.70186         0.003570     -0.005349     -0.001730
      0.10455     -3.74701      2.79927        -0.002780      0.000322     -0.002067
      0.10455     -8.74302      2.79927        -0.009035     -0.017298     -0.016520
      6.93496     -3.74701      2.79927         0.002708     -0.008832      0.005268
      0.10455     -8.74302     -6.20298        -0.003420     -0.000335     -0.002148
      2.29145     -1.24900      3.79282        -0.008928      0.001062      0.001840
      2.29145     -6.24501      3.79282        -0.008197      0.000505      0.002047
      9.12186     -1.24900      3.79282        -0.008910      0.001226     -0.000393
      2.29145     -6.24501     -5.20943        -0.009118     -0.000064      0.001208
      4.53896     -3.74701      5.20943         0.010042     -0.000484     -0.001571
     -2.29145     -8.74302     -3.79282         0.008567     -0.001365     -0.002588
      4.53896     -3.74701     -3.79282         0.009454      0.000077     -0.001289
      4.53896     -8.74302     -3.79282         0.007976     -0.001057     -0.001490
      6.72586     -1.24900      6.20298         0.002844      0.000227      0.002063
     -0.10455     -6.24501     -2.79927         0.003392     -0.000884      0.001963
      6.72586     -1.24900     -2.79927         0.001440      0.000570      0.005356
      6.72586     -6.24501     -2.79927         0.002306      0.000027      0.001712
     10.14107     -1.24900     -1.70186         0.003752     -0.000063     -0.002916
      3.31066     -6.24501      7.30039         0.003424     -0.000731     -0.001154
      3.31066     -1.24900     -1.70186        -0.003564      0.004596     -0.010182
      3.31066     -6.24501     -1.70186         0.002552     -0.003098     -0.003355
      7.95416     -3.74701     -0.70831         0.016355     -0.002862     -0.000576
      1.12375     -8.74302      8.29394         0.007768     -0.000415      0.002372
      1.12375     -3.74701     -0.70831         0.009417      0.000706      0.002682
      1.12375     -8.74302     -0.70831        -0.001502     -0.014730      0.012534
 -----------------------------------------------------------------------------------
    total drift:                               -0.000064      0.000019      0.000107
```

## Frequencies at the wave vectors that the supercell holds, in THz

(−0.250, 0.500, 0.500): 1.18 1.18 1.75 1.75 2.21 2.21 2.22 2.22 2.74 2.74 3.17 3.17 3.33 3.33 3.56 3.56 3.96 3.96 3.96 3.96 4.18 4.18 4.20 4.20 4.53 4.53 4.67 4.67 4.86 4.86 4.98 4.98 5.31 5.31 5.46 5.46

(0.500, 0.000, 0.000): 1.80 1.80 2.06 2.06 2.21 2.21 2.40 2.40 2.52 2.52 2.75 2.75 3.16 3.16 3.49 3.49 3.67 3.67 3.84 3.84 3.98 3.98 4.51 4.51 4.56 4.56 4.59 4.59 4.76 4.76 4.97 4.97 5.31 5.31 5.59 5.59
